# An interface by DFT for F1-1: SrNb5Pt3

Its self-consistent runs, the preliminary ones and those for corrections included. Energies and band edges depend on the cutoff and k-points, and different programs and functionals share no zero
| Program | Functional | Cutoff (eV) | Cell | Å³/atom | k-points | Energy (eV) | Pressure (GPa) | Largest force (eV/Å) |
| --- | --- | --- | --- | --- | --- | --- | --- | --- |
| Our DFT code | r2scan | 500 | Sr4Nb20Pt12 | 18.642 | 10 | −255950.58587 | 1.401 | 0.0425 |
| Our DFT code | r2scan | 500 | Sr4Nb20Pt12 | 18.822 | 31 | −255950.56393 | −0.000 | 0.0034 |
| Our DFT code | r2scan | 500 | Sr4Nb20Pt12 | 18.822 | 82 | −255950.57589 | −0.014 | 0.0440 |
| Our DFT code | r2scan | 500 | Al1 | 16.241 | 29 | −540.40094 | −1.466 | 0.0000 |
| Our DFT code | r2scan | 500 | Al1 | 15.899 | 172 | −540.41248 | 0.001 | 0.0000 |
| Our DFT code | r2scan | 500 | Al1 | 15.913 | 364 | −540.41011 | 0.000 | 0.0000 |
| Our DFT code | r2scan | 500 | Sr4Pt12Nb20 | 37.329 | 20 | −255946.50791 | −0.849 | 0.2324 |
| Our DFT code | r2scan | 500 | Sr4Pt12Nb20 | 37.329 | 41 | −255946.51078 | −0.851 | 0.2256 |
| Our DFT code | r2scan | 500 | Sr4Nb20Pt12 | 18.822 | 203 | −255950.57486 | 0.008 | 0.0449 |
| Our DFT code | r2scan | 500 | Sr4Pt12Nb20 | 37.329 | 20 | −255946.52300 | −0.845 | 0.0195 |
| Our DFT code | r2scan | 500 | Al6 | 31.754 | 28 | −3241.40263 | −0.643 | 0.0028 |
| Our DFT code | r2scan | 500 | Al6 | 31.754 | 66 | −3241.39719 | −0.659 | 0.1740 |
| Our DFT code | r2scan | 500 | Al1 | 15.913 | 3471 | −540.41080 | 0.033 | 0.0000 |
| Our DFT code | r2scan | 500 | Al6 | 34.467 | 85 | −3241.12138 | −2.618 | 0.0080 |
| Our DFT code | r2scan | 500 | Sr4Pt12Nb20Al30 | 28.417 | 13 | −272154.97457 | −1.972 | 0.0618 |
| Our DFT code | r2scan | 500 | Sr4Pt12Nb20Al30 | 28.417 | 29 | −272154.86885 | −1.987 | 0.0646 |
| Our DFT code | r2scan | 500 | Sr4Pt12Nb20 | 52.099 | 29 | −255946.52543 | −0.606 | 0.0319 |
| Our DFT code | r2scan | 500 | Al30 | 62.518 | 29 | −16205.54261 | −1.437 | 0.0206 |
| Our DFT code | r2scan | 500 | Sr4Pt12Nb20Al30 | 28.403 | 13 | −272154.97587 | −1.930 | 0.0784 |
| Our DFT code | r2scan | 500 | Sr4Pt12Nb20Al30 | 28.403 | 29 | −272154.89444 | −1.950 | 0.0641 |
| Our DFT code | r2scan | 500 | Sr4Pt12Nb20 | 52.071 | 29 | −255946.52542 | −0.606 | 0.0319 |
| Our DFT code | r2scan | 500 | Al30 | 62.486 | 29 | −16205.54261 | −1.438 | 0.0206 |
